# Phonons of S1998 in DFT: Li2Pb3XeO9

Calculated with VASP (r²SCAN+rVV10) and phonopy.

## The displacements

| Run | Atom | Displacement (Å) | Energy above the undisplaced cell (meV) | Restoring force over displacement (eV/Å²) | Electronic steps |
| --- | --- | --- | --- | --- | --- |
| 1 | Li 1 | 0.0106 −0.0169 0.0015 | 0.67 | 3.279 | 22 |
| 2 | Li 1 | 0.0106 0.0169 −0.0017 | 0.81 | 3.659 | 22 |
| 3 | Li 1 | 0.0072 0.0081 0.0168 | 0.72 | 4.402 | 22 |
| 4 | Li 4 | 0.0106 −0.0169 0.0015 | 1.02 | 2.878 | 22 |
| 5 | Li 4 | 0.0106 0.0169 −0.0017 | 0.64 | 3.854 | 22 |
| 6 | Li 4 | 0.0072 0.0081 0.0168 | 1.07 | 5.473 | 22 |
| 7 | O 7 | 0.0106 −0.0169 0.0015 | 1.71 | 8.990 | 22 |
| 8 | O 7 | 0.0106 0.0169 −0.0017 | 1.83 | 8.816 | 22 |
| 9 | O 7 | 0.0072 0.0081 0.0168 | 2.77 | 13.374 | 22 |
| 10 | O 10 | 0.0106 −0.0169 0.0015 | 1.68 | 8.601 | 22 |
| 11 | O 10 | 0.0106 0.0169 −0.0017 | 1.67 | 8.224 | 22 |
| 12 | O 10 | 0.0072 0.0081 0.0168 | 1.36 | 7.040 | 22 |
| 13 | O 13 | 0.0106 −0.0169 0.0015 | 1.85 | 9.462 | 22 |
| 14 | O 13 | 0.0106 0.0169 −0.0017 | 1.91 | 9.483 | 22 |
| 15 | O 13 | 0.0072 0.0081 0.0168 | 2.35 | 11.683 | 22 |
| 16 | O 16 | 0.0106 −0.0169 0.0015 | 1.74 | 8.723 | 22 |
| 17 | O 16 | 0.0106 0.0169 −0.0017 | 1.82 | 9.056 | 22 |
| 18 | O 16 | 0.0072 0.0081 0.0168 | 2.01 | 10.146 | 22 |
| 19 | O 19 | 0.0106 −0.0169 0.0015 | 10.23 | 49.694 | 22 |
| 20 | O 19 | 0.0106 0.0169 −0.0017 | 11.30 | 58.745 | 22 |
| 21 | O 19 | 0.0072 0.0081 0.0168 | 1.61 | 8.558 | 22 |
| 22 | O 22 | 0.0106 −0.0169 0.0015 | 1.59 | 8.116 | 22 |
| 23 | O 22 | 0.0106 0.0169 −0.0017 | 1.69 | 8.485 | 22 |
| 24 | O 22 | 0.0072 0.0081 0.0168 | 1.47 | 7.028 | 22 |
| 25 | O 25 | 0.0106 −0.0169 0.0015 | 1.76 | 8.926 | 22 |
| 26 | O 25 | 0.0106 0.0169 −0.0017 | 1.74 | 8.615 | 22 |
| 27 | O 25 | 0.0072 0.0081 0.0168 | 1.94 | 9.467 | 22 |
| 28 | O 28 | 0.0106 −0.0169 0.0015 | 1.85 | 8.767 | 22 |
| 29 | O 28 | 0.0106 0.0169 −0.0017 | 1.67 | 8.939 | 22 |
| 30 | O 28 | 0.0072 0.0081 0.0168 | 2.56 | 13.629 | 22 |
| 31 | O 31 | 0.0106 −0.0169 0.0015 | 10.61 | 54.854 | 22 |
| 32 | O 31 | 0.0106 0.0169 −0.0017 | 10.79 | 51.832 | 22 |
| 33 | O 31 | 0.0072 0.0081 0.0168 | 1.97 | 9.369 | 22 |
| 34 | Xe 34 | 0.0106 −0.0169 0.0015 | 0.47 | 2.372 | 22 |
| 35 | Xe 34 | 0.0106 0.0169 −0.0017 | 0.42 | 2.374 | 22 |
| 36 | Xe 34 | 0.0072 0.0081 0.0168 | 0.15 | 0.893 | 22 |
| 37 | Pb 37 | 0.0106 −0.0169 0.0015 | 2.50 | 12.915 | 22 |
| 38 | Pb 37 | 0.0106 0.0169 −0.0017 | 2.63 | 12.909 | 22 |
| 39 | Pb 37 | 0.0072 0.0081 0.0168 | 5.01 | 25.045 | 22 |
| 40 | Pb 40 | 0.0106 −0.0169 0.0015 | 3.04 | 15.407 | 22 |
| 41 | Pb 40 | 0.0106 0.0169 −0.0017 | 3.17 | 15.605 | 22 |
| 42 | Pb 40 | 0.0072 0.0081 0.0168 | 4.27 | 21.021 | 22 |
| 43 | Pb 43 | 0.0106 −0.0169 0.0015 | 3.19 | 15.674 | 22 |
| 44 | Pb 43 | 0.0106 0.0169 −0.0017 | 3.07 | 15.479 | 22 |
| 45 | Pb 43 | 0.0072 0.0081 0.0168 | 4.18 | 21.263 | 22 |
| 46 | Li 1 | −0.0106 0.0169 −0.0015 | 0.73 | 3.396 | 22 |
| 47 | Li 1 | −0.0106 −0.0169 0.0017 | 0.48 | 3.060 | 22 |
| 48 | Li 1 | −0.0072 −0.0081 −0.0168 | 0.89 | 4.200 | 22 |
| 49 | Li 4 | −0.0106 0.0169 −0.0015 | 0.41 | 4.197 | 22 |
| 50 | Li 4 | −0.0106 −0.0169 0.0017 | 1.03 | 3.254 | 22 |
| 51 | Li 4 | −0.0072 −0.0081 −0.0168 | 0.91 | 3.916 | 22 |
| 52 | O 7 | −0.0106 0.0169 −0.0015 | 1.84 | 8.780 | 22 |
| 53 | O 7 | −0.0106 −0.0169 0.0017 | 1.74 | 9.019 | 22 |
| 54 | O 7 | −0.0072 −0.0081 −0.0168 | 2.68 | 13.899 | 22 |
| 55 | O 10 | −0.0106 0.0169 −0.0015 | 1.69 | 8.235 | 22 |
| 56 | O 10 | −0.0106 −0.0169 0.0017 | 1.69 | 8.586 | 22 |
| 57 | O 10 | −0.0072 −0.0081 −0.0168 | 1.45 | 7.013 | 22 |
| 58 | O 13 | −0.0106 0.0169 −0.0015 | 1.94 | 9.501 | 22 |
| 59 | O 13 | −0.0106 −0.0169 0.0017 | 1.89 | 9.485 | 22 |
| 60 | O 13 | −0.0072 −0.0081 −0.0168 | 2.32 | 11.688 | 22 |
| 61 | O 16 | −0.0106 0.0169 −0.0015 | 1.82 | 9.059 | 22 |
| 62 | O 16 | −0.0106 −0.0169 0.0017 | 1.74 | 8.721 | 22 |
| 63 | O 16 | −0.0072 −0.0081 −0.0168 | 1.93 | 9.567 | 22 |
| 64 | O 19 | −0.0106 0.0169 −0.0015 | 10.77 | 55.387 | 22 |
| 65 | O 19 | −0.0106 −0.0169 0.0017 | 10.90 | 52.370 | 22 |
| 66 | O 19 | −0.0072 −0.0081 −0.0168 | 1.94 | 9.195 | 22 |
| 67 | O 22 | −0.0106 0.0169 −0.0015 | 1.72 | 8.488 | 22 |
| 68 | O 22 | −0.0106 −0.0169 0.0017 | 1.63 | 8.120 | 22 |
| 69 | O 22 | −0.0072 −0.0081 −0.0168 | 1.34 | 7.012 | 22 |
| 70 | O 25 | −0.0106 0.0169 −0.0015 | 1.74 | 8.594 | 22 |
| 71 | O 25 | −0.0106 −0.0169 0.0017 | 1.77 | 8.945 | 22 |
| 72 | O 25 | −0.0072 −0.0081 −0.0168 | 1.95 | 10.042 | 22 |
| 73 | O 28 | −0.0106 0.0169 −0.0015 | 1.70 | 8.978 | 22 |
| 74 | O 28 | −0.0106 −0.0169 0.0017 | 1.87 | 8.738 | 22 |
| 75 | O 28 | −0.0072 −0.0081 −0.0168 | 2.78 | 13.094 | 22 |
| 76 | O 31 | −0.0106 0.0169 −0.0015 | 10.17 | 49.169 | 22 |
| 77 | O 31 | −0.0106 −0.0169 0.0017 | 11.19 | 58.193 | 22 |
| 78 | O 31 | −0.0072 −0.0081 −0.0168 | 1.66 | 8.756 | 22 |
| 79 | Xe 34 | −0.0106 0.0169 −0.0015 | 0.48 | 2.376 | 22 |
| 80 | Xe 34 | −0.0106 −0.0169 0.0017 | 0.53 | 2.373 | 22 |
| 81 | Xe 34 | −0.0072 −0.0081 −0.0168 | 0.20 | 0.896 | 22 |
| 82 | Pb 37 | −0.0106 0.0169 −0.0015 | 2.66 | 12.895 | 22 |
| 83 | Pb 37 | −0.0106 −0.0169 0.0017 | 2.53 | 12.924 | 22 |
| 84 | Pb 37 | −0.0072 −0.0081 −0.0168 | 5.00 | 25.038 | 22 |
| 85 | Pb 40 | −0.0106 0.0169 −0.0015 | 3.17 | 15.582 | 22 |
| 86 | Pb 40 | −0.0106 −0.0169 0.0017 | 3.05 | 15.422 | 22 |
| 87 | Pb 40 | −0.0072 −0.0081 −0.0168 | 4.18 | 21.208 | 22 |
| 88 | Pb 43 | −0.0106 0.0169 −0.0015 | 3.05 | 15.490 | 22 |
| 89 | Pb 43 | −0.0106 −0.0169 0.0017 | 3.17 | 15.660 | 22 |
| 90 | Pb 43 | −0.0072 −0.0081 −0.0168 | 4.29 | 21.098 | 22 |

## The run that the report quotes

```
DAV:  16    -0.792528113788E+03   -0.14885E-03   -0.25055E-03 12392   0.375E-01    0.129E-01
DAV:  17    -0.792528288718E+03   -0.17493E-03   -0.72441E-04 11912   0.154E-01    0.636E-02
DAV:  18    -0.792528283159E+03    0.55590E-05   -0.37004E-04 11768   0.104E-01    0.442E-02
DAV:  19    -0.792528328489E+03   -0.45330E-04   -0.18416E-04 12112   0.831E-02    0.213E-02
DAV:  20    -0.792528331461E+03   -0.29724E-05   -0.26437E-05 11544   0.356E-02    0.134E-02
DAV:  21    -0.792528318701E+03    0.12760E-04   -0.11824E-05  9272   0.211E-02    0.582E-03
DAV:  22    -0.792528317821E+03    0.88078E-06   -0.25967E-06  5544   0.121E-02
   1 F= -.79252832E+03 E0= -.79252832E+03  d E =-.146162E-37  mag=     6.0000
```

```
  FREE ENERGIE OF THE ION-ELECTRON SYSTEM (eV)
  ---------------------------------------------------
  free  energy   TOTEN  =      -792.52831782 eV

  energy  without entropy=     -792.52831782  energy(sigma->0) =     -792.52831782
 POSITION                                       TOTAL-FORCE (eV/Angst)
 -----------------------------------------------------------------------------------
      2.58931     -0.00813      0.22183        -0.005276      0.001401      0.001387
      5.98598     -0.01204      0.18216        -0.011321      0.007312      0.003717
      9.38265     -0.01594      0.14249        -0.009474     -0.001959      0.003260
      6.05960      5.44416      6.14961        -0.005435      0.016121      0.005247
      9.45627      5.44025      6.10994        -0.004386      0.004223      0.004635
      7.75485     -2.71159      6.90930        -0.003967      0.020331     -0.002832
      9.43639      3.88720      4.91985         0.001396     -0.001134      0.001083
      7.73497     -4.26464      5.71920         0.001426     -0.001129      0.000120
      6.03972      3.89110      4.95952         0.000729     -0.001048      0.000975
      6.07139      7.15495      7.25220         0.001168     -0.004869     -0.000699
      9.46806      7.15104      7.21253         0.000275     -0.005190     -0.000807
      7.76664     -1.00080      8.01188         0.000534     -0.006178     -0.000353
      4.36829      4.68091      7.26014         0.001656     -0.003826     -0.001613
      7.76495      4.67700      7.22047         0.000676     -0.002123     -0.003227
     11.16162      4.67309      7.18080         0.001113     -0.003811     -0.001419
     11.12294      1.73430      4.11733         0.000055     -0.000572      0.001902
      4.32960      1.74212      4.19667         0.000427     -0.000526      0.001106
      7.72627      1.73821      4.15700         0.000005     -0.000514      0.001708
      4.28757     -2.30859      1.64531        -0.018853     -1.356284      0.114551
      7.67367     -2.32939      1.60738         0.006176      0.006028     -0.000343
      5.97842      5.82636      0.84770         0.005160      0.006685     -0.000391
      9.46230      2.19028      7.19098        -0.000246      0.002143      0.002046
      7.76705     10.34603      6.43129         0.001629      0.001450     -0.000935
      6.06563      2.19419      7.23065         0.004284      0.001740      0.002236
      6.00263     -4.40766      2.87947         0.001993     -0.003981     -0.000617
      4.30738      3.74808      2.11978         0.000451     -0.001941     -0.001903
      7.70404      3.74418      2.08011         0.000795     -0.001613     -0.002092
      2.59816      1.56717      1.39050         0.001076      0.002450      0.000181
      5.99483      1.56326      1.35083         0.002171      0.002900      0.000644
      9.39150      1.55936      1.31116         0.001391      0.000835      0.000741
      4.30483     -1.11874      1.55103         0.017540      1.338977     -0.114844
      7.70150     -1.12264      1.51136        -0.003314     -0.008520     -0.001827
      6.00625      7.03310      0.75167        -0.002612     -0.008656     -0.001934
      9.42269     -1.18607      4.75148         0.002976      0.001063      0.000208
      7.72744      6.96968      3.99179         0.002823      0.000978     -0.000195
      6.02602     -1.18216      4.79115         0.003412      0.001213      0.000536
      9.41364      2.74209      3.10462         0.001685     -0.002164     -0.003462
      2.62031      2.74991      3.18396        -0.000450     -0.003470     -0.002003
      6.01698      2.74600      3.14429         0.003332     -0.003576     -0.002047
      7.75140      2.80525      6.07763         0.000023     -0.002771     -0.006669
     11.14807      2.80135      6.03796         0.000789     -0.004053     -0.004168
      4.35473      2.80916      6.11730        -0.000625     -0.003497     -0.003506
      5.98080     -5.51100      0.97651        -0.002669      0.006943      0.004340
      4.28555      2.64474      0.21683        -0.000727      0.002929      0.002645
      7.68222      2.64084      0.17716         0.002188      0.007681      0.004619
 -----------------------------------------------------------------------------------
    total drift:                               -0.005048      0.015773      0.019938
```

## Frequencies at the wave vectors that the supercell holds, in THz

(−0.333, −0.333, 0.000): 0.73i 0.99 1.57 1.83 1.96 2.33 2.44 2.56 2.72 2.86 3.00 3.30 3.97 4.09 4.22 4.48 4.92 5.16 5.78 6.58 7.33 7.82 8.25 8.97 9.46 9.64 9.81 10.38 10.52 10.87 11.61 11.97 12.43 12.54 13.12 13.33 13.50 13.65 14.10 14.45 15.89 16.65 16.84 17.52 47.60

Further known sources of error: the PAW files or their frozen cores; the phonons' missing dipole–dipole term.
